# A shear to the peak of the stress for CrI3: Lu2Cr3I12F3

Its self-consistent runs, the preliminary ones and those for corrections included. Energies and band edges depend on the program, functional, cutoff and k-points. A gap that is reported also takes in k-points off these meshes. This build of our DFT code has its own zero of energy, so its totals and levels can't be compared with an earlier build's, and its gaps can differ too
| Program | Functional | Cutoff (eV) | Cell | Å³/atom | k-points | Energy (eV) | Band edges on its mesh (eV) | Pressure (GPa) | Largest force (eV/Å) |
| --- | --- | --- | --- | --- | --- | --- | --- | --- | --- |
| Our DFT code | r2scan+rvv10 (spin) | 500 | Cr2I6 | 34.345 | 10 | −23.23395 | −6.9367 −5.5779 | −0.202 | 0.0219 |
| Our DFT code | r2scan+rvv10 (spin) | 500 | Cr2I6 | 34.093 | 10 | −23.23500 | −6.9291 −5.5701 | −0.000 | 0.0001 |
| Our DFT code | r2scan+rvv10 (spin) | 500 | Cr2I6 | 34.093 | 35 | −23.23484 | −6.9291 −5.5701 | 0.000 | 0.0003 |
| Our DFT code | r2scan+rvv10 (spin) | 500 | Cr2I6 | 34.093 | 31 | −23.23404 | −6.9233 −5.5670 | 0.004 | 0.0004 |
| Our DFT code | r2scan+rvv10 (spin) | 500 | Cr2I6 | 34.434 | 31 | −23.23020 | −6.9306 −5.5751 | −0.217 | 0.0008 |
| Our DFT code | r2scan+rvv10 (spin) | 500 | Cr2I6 | 34.434 | 31 | −23.22954 | −6.9219 −5.5726 | −0.212 | 0.0022 |
| Our DFT code | r2scan+rvv10 (spin) | 500 | Cr2I6 | 34.434 | 31 | −23.23222 | −6.9188 −5.5570 | −0.105 | 0.0012 |
| Our DFT code | r2scan+rvv10 (spin) | 500 | Cr2I6 | 34.093 | 31 | −23.23242 | −6.9005 −5.5697 | 0.005 | 0.0019 |
| Our DFT code | r2scan+rvv10 (spin) | 500 | Cr2I6 | 34.093 | 31 | −23.23357 | −6.9222 −5.5704 | 0.006 | 0.0002 |
| Our DFT code | r2scan+rvv10 (spin) | 500 | Cr2I6 | 34.105 | 31 | −23.23406 | −6.9262 −5.5661 | 0.002 | 0.0023 |
| Our DFT code | r2scan+rvv10 (spin) | 500 | Cr2I6 | 34.141 | 31 | −23.22058 | −6.9072 −5.5778 | 0.037 | 0.0008 |
| Our DFT code | r2scan+rvv10 (spin) | 500 | Cr2I6 | 34.274 | 31 | −23.22085 | −6.9088 −5.5734 | −0.006 | 0.0009 |
| Our DFT code | r2scan+rvv10 (spin) | 500 | Cr2I6 | 34.258 | 31 | −23.22085 | −6.9070 −5.5745 | −0.003 | 0.0024 |
| Our DFT code | r2scan+rvv10 (spin) | 500 | Cr2I6 | 34.216 | 31 | −23.22076 | −6.9040 −5.5738 | 0.017 | 0.0003 |
| Our DFT code | r2scan+rvv10 (spin) | 500 | Cr2I6 | 34.250 | 31 | −23.22085 | −6.9068 −5.5737 | 0.003 | 0.0003 |
| Our DFT code | r2scan+rvv10 (spin) | 500 | Cr2I6 | 34.257 | 31 | −23.22085 | −6.9075 −5.5732 | 0.002 | 0.0014 |
| Our DFT code | r2scan+rvv10 (spin) | 500 | Cr2I6 | 34.459 | 31 | −23.17950 | −6.8845 −5.5774 | 0.093 | 0.0007 |
| Our DFT code | r2scan+rvv10 (spin) | 500 | Cr2I6 | 34.946 | 31 | −23.18002 | −6.9047 −5.5659 | −0.065 | 0.0021 |
| Our DFT code | r2scan+rvv10 (spin) | 500 | Cr2I6 | 34.772 | 31 | −23.18083 | −6.8856 −5.5663 | 0.005 | 0.0001 |
| Our DFT code | r2scan+rvv10 (spin) | 500 | Cr2I6 | 34.735 | 31 | −23.18128 | −6.8902 −5.5687 | 0.005 | 0.0004 |
| Our DFT code | r2scan+rvv10 (spin) | 500 | Cr2I6 | 34.728 | 31 | −23.18161 | −6.8920 −5.5683 | 0.004 | 0.0006 |
| Our DFT code | r2scan+rvv10 (spin) | 500 | Cr2I6 | 34.711 | 31 | −23.18248 | −6.8958 −5.5667 | 0.002 | 0.0025 |
| Our DFT code | r2scan+rvv10 (spin) | 500 | Cr2I6 | 34.692 | 31 | −23.18393 | −6.9002 −5.5645 | 0.002 | 0.0004 |
| Our DFT code | r2scan+rvv10 (spin) | 500 | Cr2I6 | 34.673 | 31 | −23.18513 | −6.9055 −5.5698 | −0.000 | 0.0003 |
| Our DFT code | r2scan+rvv10 (spin) | 500 | Cr2I6 | 34.665 | 31 | −23.18638 | −6.9086 −5.5770 | −0.004 | 0.0003 |
| Our DFT code | r2scan+rvv10 (spin) | 500 | Cr2I6 | 34.659 | 31 | −23.18766 | −6.9094 −5.5822 | −0.007 | 0.0004 |
| Our DFT code | r2scan+rvv10 (spin) | 500 | Cr2I6 | 34.655 | 31 | −23.18892 | −6.9055 −5.5858 | −0.009 | 0.0005 |
| Our DFT code | r2scan+rvv10 (spin) | 500 | Cr2I6 | 34.654 | 31 | −23.18990 | −6.8940 −5.5879 | −0.005 | 0.0006 |
| Our DFT code | r2scan+rvv10 (spin) | 500 | Cr2I6 | 34.664 | 31 | −23.19004 | −6.8786 −5.5884 | 0.000 | 0.0004 |
| Our DFT code | r2scan+rvv10 (spin) | 500 | Cr2I6 | 34.182 | 31 | −23.22949 | −6.9170 −5.5705 | −0.008 | 0.0002 |
| Our DFT code | r2scan+rvv10 (spin) | 500 | Cr2I6 | 34.154 | 31 | −23.22950 | −6.9171 −5.5715 | 0.001 | 0.0002 |
| Our DFT code | r2scan+rvv10 (spin) | 500 | Cr2I6 | 34.358 | 31 | −23.20327 | −6.8951 −5.5763 | 0.034 | 0.0004 |
| Our DFT code | r2scan+rvv10 (spin) | 500 | Cr2I6 | 34.539 | 31 | −23.20335 | −6.9020 −5.5722 | −0.027 | 0.0013 |
| Our DFT code | r2scan+rvv10 (spin) | 500 | Cr2I6 | 34.475 | 31 | −23.20342 | −6.8944 −5.5722 | 0.000 | 0.0008 |
| Our DFT code | r2scan+rvv10 (spin) | 500 | Cr2I6 | 34.459 | 31 | −23.20350 | −6.8964 −5.5730 | 0.002 | 0.0002 |
| Our DFT code | r2scan+rvv10 (spin) | 500 | Cr2I6 | 34.465 | 31 | −23.20352 | −6.8969 −5.5726 | 0.001 | 0.0001 |
| Our DFT code | r2scan+rvv10 (spin) | 500 | Cr2I6 | 34.474 | 31 | −23.20356 | −6.8976 −5.5713 | −0.002 | 0.0009 |
| Our DFT code | r2scan+rvv10 (spin) | 500 | Cr2I6 | 34.470 | 31 | −23.20355 | −6.8973 −5.5716 | 0.003 | 0.0025 |
| Our DFT code | r2scan+rvv10 (spin) | 500 | Cr2I6 | 34.465 | 31 | −23.20354 | −6.8965 −5.5719 | 0.001 | 0.0013 |
| Our DFT code | r2scan+rvv10 (spin) | 500 | Cr2I6 | 34.361 | 31 | −23.21292 | −6.9015 −5.5724 | −0.002 | 0.0019 |
| Our DFT code | r2scan+rvv10 (spin) | 500 | Cr2I6 | 34.367 | 31 | −23.21294 | −6.9031 −5.5729 | −0.005 | 0.0002 |
| Our DFT code | r2scan+rvv10 (spin) | 500 | Cr2I6 | 34.348 | 31 | −23.21293 | −6.9018 −5.5740 | −0.002 | 0.0023 |
| Our DFT code | r2scan+rvv10 (spin) | 500 | Cr2I6 | 34.317 | 31 | −23.21286 | −6.8991 −5.5732 | 0.015 | 0.0002 |
| Our DFT code | r2scan+rvv10 (spin) | 500 | Cr2I6 | 34.347 | 31 | −23.21292 | −6.9012 −5.5730 | 0.003 | 0.0002 |
| Our DFT code | r2scan+rvv10 (spin) | 500 | Cr2I6 | 34.354 | 31 | −23.21293 | −6.9020 −5.5725 | 0.002 | 0.0022 |
| Our DFT code | r2scan+rvv10 (spin) | 500 | Cr2I6 | 34.393 | 31 | −23.21290 | −6.9047 −5.5733 | −0.016 | 0.0005 |
| Our DFT code | r2scan+rvv10 (spin) | 500 | Cr2I6 | 34.363 | 31 | −23.21294 | −6.9023 −5.5732 | −0.004 | 0.0003 |
| Our DFT code | r2scan+rvv10 (spin) | 500 | Cr2I6 | 34.352 | 31 | −23.21293 | −6.9016 −5.5739 | −0.002 | 0.0020 |
| Our DFT code | r2scan+rvv10 (spin) | 500 | Cr2I6 | 34.317 | 31 | −23.21287 | −6.8994 −5.5737 | 0.013 | 0.0003 |
| Our DFT code | r2scan+rvv10 (spin) | 500 | Cr2I6 | 34.347 | 31 | −23.21293 | −6.9012 −5.5732 | 0.002 | 0.0002 |
| Our DFT code | r2scan+rvv10 (spin) | 500 | Cr2I6 | 34.569 | 31 | −23.19305 | −6.8931 −5.5700 | 0.013 | 0.0001 |
| Our DFT code | r2scan+rvv10 (spin) | 500 | Cr2I6 | 34.598 | 31 | −23.19308 | −6.8942 −5.5694 | 0.003 | 0.0002 |
| Our DFT code | r2scan+rvv10 (spin) | 500 | Cr2I6 | 34.614 | 31 | −23.19310 | −6.8934 −5.5683 | −0.001 | 0.0004 |
| Our DFT code | r2scan+rvv10 (spin) | 500 | Cr2I6 | 34.634 | 31 | −23.19319 | −6.8936 −5.5663 | −0.005 | 0.0014 |
| Our DFT code | r2scan+rvv10 (spin) | 500 | Cr2I6 | 34.637 | 31 | −23.19330 | −6.8943 −5.5645 | −0.007 | 0.0024 |
| Our DFT code | r2scan+rvv10 (spin) | 500 | Cr2I6 | 34.621 | 31 | −23.19333 | −6.8946 −5.5653 | −0.002 | 0.0003 |
| Our DFT code | r2scan+rvv10 (spin) | 500 | Cr2I6 | 34.563 | 31 | −23.19330 | −6.8953 −5.5649 | 0.016 | 0.0020 |
| Our DFT code | r2scan+rvv10 (spin) | 500 | Cr2I6 | 34.612 | 31 | −23.19335 | −6.8947 −5.5654 | 0.001 | 0.0013 |
